# Optical properties: CsAl3HgH12, polymorph S21

The nominal charges in CsAl3HgH12 are Cs +1, Al +3, Hg +2 and H -1.

Optical properties of CsAl3HgH12 in polymorph S21
Structure: S21 (Cm), 34 atoms
Method: independent electrons in r²SCAN+rVV10, shifted by 0.18 eV to HSE06's gap
Left out: excitons, local fields (not in the ±; a field response has them), transitions that need a phonon, spin–orbit coupling in the spectrum, bands over 24 eV up
Not converged: absorption just above the light bands' edge (too low), and so its onset and a film's efficiency


VASP, static dielectric tensor before the shift
     E(ev)        X           Y           Z          XY          YZ          ZX
    0.000000    4.632418    3.861388    3.824159   -0.001121    0.187753    0.000475

VASP, HSE06's levels at the band edges (eV)
 k-point     1 :       0.0000    0.0000    0.0000
  band No.  band energies     occupation
     49       0.1012      2.00000
     50       0.9074      2.00000
     51       3.7916      0.00000
     52       4.3964      0.00000
 k-point     7 :       0.0000    0.5000    0.5000
  band No.  band energies     occupation
     49      -0.2339      2.00000
     50       0.8301      2.00000
     51       3.5670      0.00000
     52       4.4219      0.00000

Direct transitions in r²SCAN+rVV10, with oscillator strengths f along x, y, z
lowest: 2.537 eV at (0, 0.5, 0.4), (Hg s 69% and H s 19%) → (Hg p 78% and Cs d 11%), f = 4.3062, 0.0000, 0.0000

First and highest prominent peaks of the mean ε₂ below 13 eV
2.96 eV: 2.54, Hg s → Hg p 58% and H s → Hg p 12%
6.64 eV: 4.72, H s → Hg p 14% and H s → Cs d 13%

Highest prominent peak of the loss function below 24 eV
19.1 eV: 1.82

Colour of daylight after 10 µm (CIELAB)
after the shift: L* 100, a* -21, b* 48
with no shift: L* 98, a* -26, b* 108

Values (± is the change between k-meshes, and at least the last digit)
Gap in r²SCAN+rVV10 (eV): 2.48
Gap in HSE06 (eV): 2.66 ± 0.05
Least direct gap after the shift (eV): 2.72 ± 0.05
Gap in HSE06 with r²SCAN's spin–orbit change (eV): 2.59 ± 0.05
Mean electronic permittivity after the shift: 4.02 ± 0.02
Most that the missing bands could add to it, by the sum rule: 0.14
Mean permittivity with no shift: 4.11
Mean index at 589 nm: 2.140 ± 0.013
Birefringence at 589 nm without local fields: 0.415 ± 0.020
Abbe number: 6 ± 1
Energy at which absorption first reaches 1 per µm (eV): 2.72 ± 0.05
Absorption 0.5 eV above the least direct gap (1/µm): 8.7 ± 4.8
Exciton's radius in the hydrogen model (Å): 5.1 (under the model's least radius, 8; binding: no value)
Ideal solar efficiency of a 500 nm film (%): 8.1 ± 0.9
Solar limit of a perfect absorber with the same gap (%): 9.6 ± 0.9



Wall time and hardware
Rough PBE steps, only to start the orbitals (for the spectrum), in VASP at 600 eV, 34 atoms of S21 (Cm), 8 k-points, 84 bands: 57 s on 16 CPU cores (Intel(R) Xeon(R) Processor @ 2.80GHz)
r²SCAN+rVV10, self-consistent (for the spectrum), in VASP at 600 eV, 34 atoms of S21 (Cm), 8 k-points, 84 bands: 150 s on 16 CPU cores (Intel(R) Xeon(R) Processor @ 2.80GHz)
r²SCAN+rVV10, dielectric function at the held density (for the spectrum), in VASP at 600 eV, 34 atoms of S21 (Cm), 52 k-points, 192 bands: 628 s on 16 CPU cores (Intel(R) Xeon(R) Processor @ 2.80GHz)
r²SCAN+rVV10, dielectric function at the held density (for the spectrum), in VASP at 600 eV, 34 atoms of S21 (Cm), 122 k-points, 192 bands: 1486 s on 16 CPU cores (Intel(R) Xeon(R) Processor @ 2.80GHz)
r²SCAN+rVV10, dipoles at single k-points at the held density (for the spectrum), in VASP at 600 eV, 34 atoms of S21 (Cm), 4 k-points, 96 bands: 91 s on 16 CPU cores (Intel(R) Xeon(R) Processor @ 2.80GHz)
Rough PBE steps, only to start the orbitals (for HSE06's gap), in VASP at 500 eV, 34 atoms of S21 (Cm), 8 k-points, 84 bands: 32 s on 16 CPU cores (AMD EPYC)
r²SCAN, self-consistent (for HSE06's gap), in VASP at 500 eV, 34 atoms of S21 (Cm), 8 k-points, 84 bands: 44 s on 16 CPU cores (AMD EPYC)
r²SCAN, continued with the band edges' points (for HSE06's gap), in VASP at 500 eV, 34 atoms of S21 (Cm), 10 k-points, 82 bands: 60 s on 16 CPU cores (AMD EPYC)
HSE06, self-consistent from converged r²SCAN orbitals (for HSE06's gap), in VASP at 500 eV, 34 atoms of S21 (Cm), 10 k-points, 64 bands: 464 s on 16 CPU cores (AMD EPYC)
Rough PBE steps, only to start the orbitals (for the error bar of HSE06's gap), in VASP at 500 eV, 34 atoms of S21 (Cm), 8 k-points, 81 bands: 27 s on 16 CPU cores (AMD EPYC)
r²SCAN, self-consistent (for the error bar of HSE06's gap), in VASP at 500 eV, 34 atoms of S21 (Cm), 8 k-points, 81 bands: 48 s on 16 CPU cores (AMD EPYC)
r²SCAN, continued with the band edges' points (for the error bar of HSE06's gap), in VASP at 500 eV, 34 atoms of S21 (Cm), 10 k-points, 82 bands: 75 s on 16 CPU cores (AMD EPYC)
HSE06, self-consistent from converged r²SCAN orbitals (for the error bar of HSE06's gap), in VASP at 500 eV, 34 atoms of S21 (Cm), 10 k-points, 64 bands: 451 s on 16 CPU cores (AMD EPYC)
Rough PBE steps, only to start the orbitals (for the spin–orbit change), in VASP at 500 eV, 34 atoms of S21 (Cm), 8 k-points, 81 bands: 30 s on 16 CPU cores (Intel(R) Xeon(R) Processor @ 2.80GHz)
r²SCAN, self-consistent (for the spin–orbit change), in VASP at 500 eV, 34 atoms of S21 (Cm), 8 k-points, 81 bands: 52 s on 16 CPU cores (Intel(R) Xeon(R) Processor @ 2.80GHz)
r²SCAN, continued with the band edges' points (for the spin–orbit change), in VASP at 500 eV, 34 atoms of S21 (Cm), 10 k-points, 82 bands: 84 s on 16 CPU cores (Intel(R) Xeon(R) Processor @ 2.80GHz)
Rough PBE steps, only to start the orbitals of spinors (for the spin–orbit change), in VASP at 500 eV, 34 atoms of S21 (Cm), 8 k-points, 162 bands: 115 s on 16 CPU cores (Intel(R) Xeon(R) Processor @ 2.80GHz)
r²SCAN with spin–orbit coupling, self-consistent (for the spin–orbit change), in VASP at 500 eV, 34 atoms of S21 (Cm), 8 k-points, 162 bands: 338 s on 16 CPU cores (Intel(R) Xeon(R) Processor @ 2.80GHz)
r²SCAN with spin–orbit coupling, continued with the band edges' points (for the spin–orbit change), in VASP at 500 eV, 34 atoms of S21 (Cm), 10 k-points, 162 bands: 331 s on 16 CPU cores (Intel(R) Xeon(R) Processor @ 2.80GHz)

Further known sources of error: the limited number of empty bands.
